# Excerpts of the magnetic runs: Li2Cr2AsBr5 (part 4 of 4)

These runs are our DFT code's, and start from VASP's structure. Unless another functional is named they are based on r²SCAN, with a Hubbard U where the polymorph has one.

The nominal charges in Li2Cr2AsBr5 are Li +1, Cr +3, As -3 and Br -1.

Our DFT code, the lowest of the runs with spin–orbit coupling, polymorph S13. Fully relativistic potentials give this energy a zero of its own.
  R²SCAN+U gives a shell that isn't half full too little orbital moment, in an f shell by several times, so its orbital and total
  moments here are unreliable
Magnetization: |M| = 0.0000 μB,  M = (+0.0000, -0.0000, +0.0000) μB
E sigma→0 (E₀):  -103965.374367 eV
--- Hubbard shell moments (per corrected site; Tr N in electrons; μ in μ_B) ---
  shell 0 (Cr): Tr N=4.7804  μ_S=(+3.6280, -0.0030, -2.2180)  μ_L=(-0.0031, +0.0000, +0.0029)  μ=(+3.6249, -0.0030, -2.2151)
  shell 1 (Cr): Tr N=4.5549  μ_S=(+3.3815, -0.0028, -2.0678)  μ_L=(-0.0005, +0.0000, +0.0071)  μ=(+3.3809, -0.0028, -2.0607)
  shell 2 (Cr): Tr N=4.5502  μ_S=(+3.3755, -0.0028, -2.0644)  μ_L=(-0.0005, +0.0000, +0.0067)  μ=(+3.3750, -0.0028, -2.0577)
  shell 3 (Cr): Tr N=4.7432  μ_S=(+3.5607, -0.0029, -2.1769)  μ_L=(-0.0030, -0.0000, +0.0031)  μ=(+3.5577, -0.0029, -2.1739)
  shell 4 (Cr): Tr N=4.7804  μ_S=(-3.6280, +0.0030, +2.2180)  μ_L=(+0.0031, -0.0000, -0.0029)  μ=(-3.6249, +0.0030, +2.2151)
  (the other shells' lines are left out)



Our DFT code, high-frequency dielectric tensor by linear response in HSE06, polymorph S13, and the hybrid's share of exact exchange
  3.986    0.001   -0.456
  0.001    5.997   -0.001
 -0.456   -0.001    3.783
3 / trace = 3 / 13.766 = 0.218
Our DFT code warned that the k-mesh looks too coarse for this response.

On the structure relaxed in r2SCAN+EpsX+D4, polymorph S13 (40 atoms, Pm, 24.253 Å³ an atom). The gaps are between the points of a coarse k-mesh, and so are upper limits
method and order                E (eV)         gap (eV)  net moment (μB)  moments (μB)
r2SCAN+EpsX+D4, lowest order    -104048.07955  1.945     0.0              Cr +3.63,+3.60,+3.60,+3.59,-3.63,-3.60,-3.60,-3.59
r2SCAN+EpsX+D4, parallel spins  -104048.01798  1.84      32.0             Cr +3.64,+3.60,+3.61,+3.59,+3.64,+3.60,+3.61,+3.59
HSE06+D4, lowest order          -103835.13717  1.253     0.0              Cr +3.59,+3.58,+3.57,+3.55,-3.59,-3.58,-3.57,-3.55

The lowest order's own cell after that relaxation, and its moments over 0.3 μB, polymorph S13
a =  -0.0000  -3.6905   0.0000  (Å; length 3.691)
b = -15.2719  -0.0000  -0.0685  (Å; length 15.272)
c =   0.7134   0.0000 -17.2096  (Å; length 17.224)
element  fractional position   moment (μB)
Cr       0.4995 0.4793 0.9370  +3.63
Cr       0.4995 0.1924 0.5871  +3.60
Cr       0.9995 0.0750 0.7680  +3.60
Cr       0.9994 0.2805 0.0926  +3.59
Cr       0.4995 0.9793 0.9370  -3.63
Cr       0.4995 0.6924 0.5871  -3.60
Cr       0.9995 0.5750 0.7680  -3.60
Cr       0.9994 0.7805 0.0926  -3.59

Starting structure, polymorph S7, as r²SCAN+rVV10 relaxed it
atoms  volume (Å³ an atom)
20     24.178

Our DFT code, linear response in r²SCAN+U, polymorph S7, in a first state, with U in = Cr 4.0 eV, cell repeated 2×1×1
Crystal: 40 atoms, lattice volume = 967.132 Å³
Cr (atom 4 and its equivalents): n₀ = 4.5732, χ₀ = -0.1443 eV⁻¹, χ = -0.1018 eV⁻¹, U = 2.895 eV
Cr (atom 5 and its equivalents): n₀ = 4.7742, χ₀ = -0.2610 eV⁻¹, χ = -0.1228 eV⁻¹, U = 4.254 eV
Cr (atom 6 and its equivalents): n₀ = 4.5731, χ₀ = -0.1442 eV⁻¹, χ = -0.1017 eV⁻¹, U = 2.894 eV
Cr (atom 7 and its equivalents): n₀ = 4.7743, χ₀ = -0.2608 eV⁻¹, χ = -0.1228 eV⁻¹, U = 4.254 eV

Our DFT code, linear response in r²SCAN+U, polymorph S7, in the lowest state of the search below, with U in = Cr 3.57 eV, cell repeated 2×1×1
Crystal: 40 atoms, lattice volume = 967.132 Å³
Cr (atom 4 and its equivalents): n₀ = 4.5849, χ₀ = -0.1485 eV⁻¹, χ = -0.1037 eV⁻¹, U = 2.915 eV
Cr (atom 5 and its equivalents): n₀ = 4.7742, χ₀ = -0.2722 eV⁻¹, χ = -0.1254 eV⁻¹, U = 4.244 eV
Cr (atom 6 and its equivalents): n₀ = 4.5847, χ₀ = -0.1484 eV⁻¹, χ = -0.1036 eV⁻¹, U = 2.914 eV
Cr (atom 7 and its equivalents): n₀ = 4.7742, χ₀ = -0.2721 eV⁻¹, χ = -0.1254 eV⁻¹, U = 4.243 eV

U by element, polymorph S7. The U used comes from the state before the last search, as the mean over that element's sites, and the last column is how far it moves when recalculated in that search's lowest state
element  U used (eV)  from             change (eV)
Cr       3.57         linear response  0.01

Occupation-matrix control in r²SCAN+U, polymorph S7, Cr with 4 electrons: 9 of 9 starts converged (the shell has 5 high-spin fillings), and the lowest 9 are listed
start                     above lowest (eV an ion)  gap (eV)  moments (μB)
↑ z2 xz yz xy, ↓ none     0.0000                    1.03      Cr |m| 3.60 to 3.71 As -0.12,-0.12
↑ xz yz x2-y2 xy, ↓ none  0.0000                    1.03      Cr |m| 3.60 to 3.71 As -0.12,-0.12
↑ z2 xz x2-y2 xy, ↓ none  0.0000                    1.03      Cr |m| 3.60 to 3.71 As -0.12,-0.12
↑ z2 yz x2-y2 xy, ↓ none  0.0000                    1.03      Cr |m| 3.60 to 3.71 As -0.12,-0.12
↑ z2 xz yz x2-y2, ↓ none  0.0000                    1.03      Cr |m| 3.60 to 3.71 As -0.12,-0.12
↑ xz yz xy, ↓ xy          0.0000                    1.03      Cr |m| 3.60 to 3.71 As -0.12,-0.12
↑ xz yz xy, ↓ xz          0.0000                    1.03      Cr |m| 3.60 to 3.71 As -0.12,-0.12
↑ xz xy, ↓ xz xy          1.6452                    0.98      Cr |m| 0.00 to 0.17
↑ yz xy, ↓ yz xy          1.6452                    0.98      Cr |m| 0.00 to 0.17

Our DFT code, U-ramping in r²SCAN+U, polymorph S7 (some columns)
ramp step   1: up U = 0.0000 eV  F+E_penalty+E_count = -52031.49930857 eV  (n_scf = 35, accepted)
ramp step   2: up U = 0.2500 eV  F+E_penalty+E_count = -52031.13538812 eV  (n_scf = 12, accepted)
ramp step   3: up U = 0.5000 eV  F+E_penalty+E_count = -52030.77741391 eV  (n_scf = 12, accepted)
ramp step   4: up U = 1.0000 eV  F+E_penalty+E_count = -52030.07865177 eV  (n_scf = 13, accepted)
ramp step   5: up U = 1.5000 eV  F+E_penalty+E_count = -52029.40178926 eV  (n_scf = 12, accepted)
ramp step   6: up U = 2.2500 eV  F+E_penalty+E_count = -52028.42514725 eV  (n_scf = 13, accepted)
ramp step   7: up U = 3.0000 eV  F+E_penalty+E_count = -52027.49196950 eV  (n_scf = 13, accepted)
ramp step   8: up U = 3.5700 eV  F+E_penalty+E_count = -52026.81003527 eV  (n_scf = 12, accepted)

The routes to the ground state at that U, polymorph S7. Each is named for its start, which the run is free to leave. The fillings tried have the nominal charge's count of electrons, or one within an electron of it. Where none of them beat the state that the search began with, an element's lowest filling is that state's
route                          E (eV)        gap (eV)  moments (μB)
lowest of all                  -52026.81004  1.029     Cr +3.60,+3.71,+3.60,+3.71 As -0.12,-0.12
each element's lowest filling  -52026.81003  1.03      Cr +3.60,+3.71,+3.60,+3.71 As -0.12,-0.12
Our code's search              -52026.81004  1.029     Cr +3.60,+3.71,+3.60,+3.71 As -0.12,-0.12
U-ramping                      -52026.81004  1.029     Cr +3.60,+3.71,+3.60,+3.71 As -0.12,-0.12

The state that goes on, after relaxation of the cell and atoms in r²SCAN+U+D4, polymorph S7
state      atoms  volume (Å³ an atom)  space group  E (eV)        gap (eV)  moments (μB)
filling 1  20     25.193               P2_1/m       -52028.79093  0.784     Cr +3.64,+3.79,+3.64,+3.79 As -0.15,-0.15

The primitive cell to which the supercells and wavevectors below refer, and its spins, polymorph S7
a =  -0.0002  -3.6989  -0.0002  (Å; length 3.699)
b =  -7.5974  -0.0004  -0.0195  (Å; length 7.597)
c =   2.4040  -0.0009 -17.9236  (Å; length 18.084)
element  fractional position   moment (μB)
Cr       0.5000 0.9618 0.1412  +3.64
Cr       0.4989 0.1244 0.8570  +3.79
Cr       0.9996 0.8558 0.6159  +3.64
Cr       0.9989 0.6929 0.8999  +3.79

Collinear spin orders in r²SCAN+U, polymorph S7: the lowest 14 of 44, each against parallel spins in its own supercell (rows of the matrix on the primitive cell)
supercell    spins         above parallel (meV a primitive cell)  gap (eV)
100/010/002  udddduuu      -0.032                                 0.71
100/010/003  uuuuudddduuu  -0.022                                 0.71
100/011/003  uuuududuudud  1.662                                  0.74
100/020/001  uududdud      2.388                                  0.75
100/011/002  ududdudu      2.462                                  0.75
100/010/001  uudu          9.199                                  0.71
100/011/002  uuduuddd      9.566                                  0.72
100/011/002  uududdud      9.581                                  0.72
100/020/001  udddduuu      16.127                                 0.68
100/011/002  uuuudddd      16.205                                 0.68
100/010/002  uududdud      19.393                                 0.70
100/010/001  udud          19.457                                 0.70
100/011/002  uudddduu      129.051                                0.52
100/020/001  uduududd      129.117                                0.52

The order that is called the lowest from here on, polymorph S7
udddduuu in 100/010/002

Heisenberg fit, E = −Σ J s·s′ over pairs of unit spins within 9.5 Å, polymorph S7: 44 orders, rms energy 170.172 meV, rms miss of an order that is left out 15.309 meV
pair   distance (Å)  pairs a cell  J (meV)         error (meV)
Cr–Cr  3.70–3.70     4             19.808          0.594
Cr–Cr  3.93–3.93     2             -0.034          1.370
Cr–Cr  4.67–4.67     2             31.772          1.341
Cr–Cr  4.93–4.93     4             1.898           0.708
Cr–Cr  5.44–5.44     2             2.723           1.002
Cr–Cr  6.54–6.54     2             -0.269          1.149
Cr–Cr  6.57–6.58     4             -0.247          0.586
Cr–Cr  7.01–7.01     2             0.118           1.083
Cr–Cr  7.18–7.19     4             -0.325          0.572
Cr–Cr  7.40–7.40     4             6.464           0.693
Cr–Cr  7.60–7.60     4             -0.882          0.452
Cr–Cr  7.64–7.64     2             1.380           0.798
Cr–Cr  7.72–7.72     4             -0.496          0.549
Cr–Cr  8.45–8.45     8             0.389           0.238
Cr–Cr  8.48–8.49     4             not determined
Cr–Cr  8.92–8.92     2             not determined
Cr–Cr  9.18–9.19     4             not determined
Cr–Cr  9.32–9.33     4             not determined

Our DFT code, HSE06, polymorph S7, the lowest order, run in supercell 100/010/002
Crystal: 40 atoms, lattice volume = 1007.708 Å³
Magnetization: 0.0000 μB (168.0000 up, 168.0000 down)
Absolute magnetization: 34.6173 μB (∫|ρ↑−ρ↓|, with the PAW one-centre terms)
E sigma→0 (E₀):  -103826.280034 eV

Our DFT code, HSE06, polymorph S7, a rival (uuuu in 100/010/001), run in supercell 100/010/002
Crystal: 40 atoms, lattice volume = 1007.708 Å³
Magnetization: 32.0000 μB (184.0000 up, 152.0000 down)
Absolute magnetization: 34.6272 μB (∫|ρ↑−ρ↓|, with the PAW one-centre terms)
E sigma→0 (E₀):  -103826.279675 eV

That rival above the lowest order, polymorph S7. It is the closest among the orders that fit one supercell with the lowest, kept their moments before the hybrid and differ from it in the fitted pairs' alignments. The hybrid's difference is rounded to a hundredth of a meV
functional  meV a primitive cell
r²SCAN+U    0.032
HSE06       0.180
other orders that lie below that rival in r²SCAN+U and weren't run in HSE06: 1, the nearest within 0.010 meV of the lowest

Classical Monte Carlo on the fitted couplings, without anisotropy, polymorph S7. Those that aren't determined keep the damped fit's own values. The order parameter m is the root of the spins' share in their strongest wavevector, and the other columns are the largest cell's. χ is from the net moment's mean square with nothing subtracted, so in a cell with a net moment it grows with the cell
T (K)  m, 320 spins  m, 896 spins  m, 3200 spins  C (k_B a spin)  χ (μB/T a spin)  net moment / saturation  wavevector
10.8   0.891         0.925         0.740          0.93            46.7             0.220                    0 0 0.5
14.4   0.752         0.863         0.858          1.00            32.1             0.211                    0 0 0.25
19.1   0.881         0.717         0.723          1.00            17.4             0.177                    0 0 0.25
23.6   0.720         0.711         0.545          1.08            78.8             0.431                    0 0 0.5
31.4   0.708         0.727         0.670          1.04            8.85             0.161                    0 0 0.25
41.6   0.694         0.550         0.517          0.97            24.3             0.305                    0 0 0.25
51.5   0.684         0.537         0.405          0.97            19.8             0.318                    0 0 0.25
68.3   0.601         0.469         0.409          1.24            6.38             0.203                    0 0.1 0.25
84.4   0.516         0.422         0.358          1.04            2.94             0.150                    0 0 0.25
112    0.478         0.377         0.257          1.27            1.02             0.101                    0 0.1 0.25
149    0.424         0.322         0.205          1.20            0.51             0.082                    0 0.1 0
184    0.396         0.285         0.177          0.86            0.19             0.055                    0 0.5 0.25

Peaks in that Monte Carlo, polymorph S7
spins  peak of m's variance (K)  maximum of smoothed C (K)  its height (k_B a spin)
320    47.46                     112                        1.29
896    24.26                     112                        1.27
3200   33.8                      97.3                       1.38
peak of m's variance for 8 sets of couplings drawn from the fit's errors, each cooled through half as many temperatures, 320 spins (K): 125.49, 70.5, 26.15, 76.08, 72.27, 34.7, 120.85, 98.18
their standard deviation (K): 36.16
m at the lowest temperature (2 K), from the smallest cell to the largest: 0.964, 0.982, 0.947
the largest cell's strongest wavevector at the 22 temperatures below the peak: 0 0 0.25 at 16; 0 0 0.5 at 6
its highest m there: 0.947
changes of that wavevector where m > 0.7: 10.85–11.64 K, [0.0, 0.0, 0.5] to [0.0, 0.0, 0.25]

The lowest order after its own relaxation in r²SCAN+U+D4, polymorph S7. A supercell has its own k-mesh, so this energy doesn't compare with the primitive cell's
state         atoms  volume (Å³ an atom)  space group  E (eV)         gap (eV)  moments (μB)
lowest order  40     25.193               P2_1/m       -104057.58315  0.785     Cr +3.64,-3.79,-3.64,-3.79,-3.64,+3.79,+3.64,+3.79 As +0.15,+0.15,-0.15,-0.15


Our DFT code, the lowest of the runs with spin–orbit coupling, polymorph S7. Fully relativistic potentials give this energy a zero of its own.
  R²SCAN+U gives a shell that isn't half full too little orbital moment, in an f shell by several times, so its orbital and total
  moments here are unreliable
Magnetization: |M| = 0.0000 μB,  M = (+0.0000, +0.0000, -0.0000) μB
E sigma→0 (E₀):  -103965.363506 eV
--- Hubbard shell moments (per corrected site; Tr N in electrons; μ in μ_B) ---
  shell 0 (Cr): Tr N=4.5614  μ_S=(+0.0012, -3.9639, -0.0016)  μ_L=(+0.0000, +0.0002, +0.0000)  μ=(+0.0012, -3.9637, -0.0016)
  shell 1 (Cr): Tr N=4.7629  μ_S=(-0.0013, +4.2339, +0.0017)  μ_L=(+0.0000, -0.0005, +0.0000)  μ=(-0.0013, +4.2333, +0.0017)
  shell 2 (Cr): Tr N=4.5615  μ_S=(-0.0012, +3.9638, +0.0016)  μ_L=(-0.0000, -0.0002, -0.0000)  μ=(-0.0012, +3.9636, +0.0016)
  shell 3 (Cr): Tr N=4.7629  μ_S=(-0.0013, +4.2340, +0.0017)  μ_L=(-0.0000, -0.0005, -0.0000)  μ=(-0.0013, +4.2335, +0.0017)
  shell 4 (Cr): Tr N=4.5614  μ_S=(-0.0012, +3.9639, +0.0016)  μ_L=(-0.0000, -0.0002, -0.0000)  μ=(-0.0012, +3.9637, +0.0016)
  (the other shells' lines are left out)



Our DFT code, high-frequency dielectric tensor by linear response in HSE06, polymorph S7, and the hybrid's share of exact exchange
  4.457    0.000    0.176
  0.000    5.808    0.000
  0.176    0.000    3.480
3 / trace = 3 / 13.745 = 0.218
Our DFT code warned that the k-mesh looks too coarse for this response.

On the structure relaxed in r2SCAN+EpsX+D4, polymorph S7 (40 atoms, P2_1/m, 24.456 Å³ an atom). The gaps are between the points of a coarse k-mesh, and so are upper limits
method and order                E (eV)         gap (eV)  net moment (μB)  moments (μB)
r2SCAN+EpsX+D4, lowest order    -104048.07351  2.087     0.0              Cr +3.59,-3.64,-3.59,-3.64,-3.59,+3.64,+3.59,+3.64
r2SCAN+EpsX+D4, parallel spins  -104048.07316  2.084     32.0             Cr +3.59,+3.64,+3.59,+3.64,+3.59,+3.64,+3.59,+3.64
HSE06+D4, lowest order          -103835.10414  1.37      0.0              Cr +3.57,-3.60,-3.57,-3.60,-3.57,+3.60,+3.57,+3.60

The lowest order's own cell after that relaxation, and its moments over 0.3 μB, polymorph S7
a =  -0.0000  -3.6815  -0.0000  (Å; length 3.682)
b =  -7.4835  -0.0000  -0.0003  (Å; length 7.483)
c =  -2.6577  -0.0000 -35.5078  (Å; length 35.607)
element  fractional position   moment (μB)
Cr       0.4995 0.8889 0.0702  +3.59
Cr       0.4994 0.7004 0.4308  -3.64
Cr       0.9995 0.5501 0.3083  -3.59
Cr       0.9994 0.2387 0.4477  -3.64
Cr       0.4995 0.3889 0.5702  -3.59
Cr       0.4994 0.2004 0.9308  +3.64
Cr       0.9995 0.0501 0.8083  +3.59
Cr       0.9994 0.7387 0.9477  +3.64

Starting structure, polymorph S8, as r²SCAN+rVV10 relaxed it
atoms  volume (Å³ an atom)
60     23.125

Our DFT code, linear response in r²SCAN+U, polymorph S8, in a first state, with U in = Cr 4.0 eV, cell repeated 1×1×1
Crystal: 60 atoms, lattice volume = 1387.470 Å³
Cr (atom 12 and its equivalents): n₀ = 4.5783, χ₀ = -0.1500 eV⁻¹, χ = -0.1036 eV⁻¹, U = 2.988 eV
Cr (atom 13 and its equivalents): n₀ = 4.7583, χ₀ = -0.2682 eV⁻¹, χ = -0.1246 eV⁻¹, U = 4.255 eV
Cr (atom 14 and its equivalents): n₀ = 4.5624, χ₀ = -0.2274 eV⁻¹, χ = -0.1174 eV⁻¹, U = 3.997 eV
Cr (atom 15 and its equivalents): n₀ = 4.7592, χ₀ = -0.2862 eV⁻¹, χ = -0.1278 eV⁻¹, U = 4.294 eV
Cr (atom 16 and its equivalents): n₀ = 4.5804, χ₀ = -0.1479 eV⁻¹, χ = -0.1030 eV⁻¹, U = 2.953 eV
Cr (atom 17 and its equivalents): n₀ = 4.6340, χ₀ = -0.3127 eV⁻¹, χ = -0.1414 eV⁻¹, U = 3.767 eV
Cr (atom 18 and its equivalents): n₀ = 4.5802, χ₀ = -0.1480 eV⁻¹, χ = -0.1030 eV⁻¹, U = 2.953 eV
Cr (atom 19 and its equivalents): n₀ = 4.6341, χ₀ = -0.3115 eV⁻¹, χ = -0.1411 eV⁻¹, U = 3.770 eV
(the other sites' lines are left out, though they count in each element's mean)

Our DFT code, linear response in r²SCAN+U, polymorph S8, in the lowest state of the search below, with U in = Cr 3.71 eV, cell repeated 1×1×1
Crystal: 60 atoms, lattice volume = 1387.470 Å³
Cr (atom 12 and its equivalents): n₀ = 4.5856, χ₀ = -0.1534 eV⁻¹, χ = -0.1049 eV⁻¹, U = 3.007 eV
Cr (atom 13 and its equivalents): n₀ = 4.7575, χ₀ = -0.2789 eV⁻¹, χ = -0.1268 eV⁻¹, U = 4.260 eV
Cr (atom 14 and its equivalents): n₀ = 4.5675, χ₀ = -0.2480 eV⁻¹, χ = -0.1204 eV⁻¹, U = 4.134 eV
Cr (atom 15 and its equivalents): n₀ = 4.7599, χ₀ = -0.2991 eV⁻¹, χ = -0.1299 eV⁻¹, U = 4.317 eV
Cr (atom 16 and its equivalents): n₀ = 4.5878, χ₀ = -0.1508 eV⁻¹, χ = -0.1042 eV⁻¹, U = 2.965 eV
Cr (atom 17 and its equivalents): n₀ = 4.6474, χ₀ = -0.3346 eV⁻¹, χ = -0.1443 eV⁻¹, U = 3.825 eV
Cr (atom 18 and its equivalents): n₀ = 4.5876, χ₀ = -0.1508 eV⁻¹, χ = -0.1042 eV⁻¹, U = 2.965 eV
Cr (atom 19 and its equivalents): n₀ = 4.6474, χ₀ = -0.3331 eV⁻¹, χ = -0.1440 eV⁻¹, U = 3.826 eV
(the other sites' lines are left out, though they count in each element's mean)



Occupation-matrix control in r²SCAN+U, polymorph S8, Cr with 4 electrons: 9 of 9 starts converged (the shell has 5 high-spin fillings), and the lowest 9 are listed
start                     above lowest (eV an ion)  gap (eV)  moments (μB)
↑ z2 xz yz xy, ↓ none     0.0000                    0.04      Cr |m| 3.53 to 3.71 As |m| 0.12 to 0.31
↑ xz yz x2-y2 xy, ↓ none  0.0000                    0.04      Cr |m| 3.53 to 3.71 As |m| 0.12 to 0.31
↑ z2 xz x2-y2 xy, ↓ none  0.0000                    0.04      Cr |m| 3.53 to 3.71 As |m| 0.12 to 0.31
↑ z2 xz yz x2-y2, ↓ none  0.0000                    0.04      Cr |m| 3.53 to 3.71 As |m| 0.12 to 0.31
↑ z2 yz x2-y2 xy, ↓ none  0.0000                    0.04      Cr |m| 3.53 to 3.71 As |m| 0.12 to 0.31
↑ xz yz xy, ↓ xz          0.4019                    0.00      Cr |m| 1.84 to 3.71 As |m| 0.10 to 0.30
↑ xz yz xy, ↓ xy          0.6137                    0.53      Cr |m| 1.63 to 3.77 As |m| 0.05 to 0.30
↑ xz yz, ↓ xz yz          1.5854                    0.70      Cr |m| 0.00 to 1.79 As |m| 0.03 to 0.14
↑ xz xy, ↓ xz xy          1.6122                    0.57      Cr |m| 0.00 to 0.43 As |m| 0.01 to 0.10

Our DFT code, U-ramping in r²SCAN+U, polymorph S8 (some columns)
ramp step   1: up U = 0.0000 eV  F+E_penalty+E_count = -156094.43169699 eV  (n_scf = 39, accepted)
ramp step   2: up U = 0.2500 eV  F+E_penalty+E_count = -156093.23851802 eV  (n_scf = 22, accepted)
ramp step   3: up U = 0.5000 eV  F+E_penalty+E_count = -156092.06445104 eV  (n_scf = 22, accepted)
ramp step   4: up U = 1.0000 eV  F+E_penalty+E_count = -156089.77262817 eV  (n_scf = 24, accepted)
ramp step   5: up U = 1.5000 eV  F+E_penalty+E_count = -156087.55461161 eV  (n_scf = 24, accepted)
ramp step   6: up U = 2.2500 eV  F+E_penalty+E_count = -156084.36409820 eV  (n_scf = 28, accepted)
ramp step   7: up U = 3.0000 eV  F+E_penalty+E_count = -156081.33606212 eV  (n_scf = 26, accepted)
ramp step   8: up U = 3.7100 eV  F+E_penalty+E_count = -156078.61442299 eV  (n_scf = 26, accepted)

The routes to the ground state at that U, polymorph S8. Each is named for its start, which the run is free to leave. The fillings tried have the nominal charge's count of electrons, or one within an electron of it. Where none of them beat the state that the search began with, an element's lowest filling is that state's
route                          E (eV)         gap (eV)  moments (μB)
lowest of all                  -156078.80749  0.209     Cr |m| 3.54 to 3.71 As -0.12,-0.13,-0.07,-0.07,-0.13,-0.12
each element's lowest filling  -156078.61018  0.039     Cr |m| 3.53 to 3.71 As -0.12,-0.12,-0.31,-0.31,-0.12,-0.12
Our code's search              -156078.80749  0.209     Cr |m| 3.54 to 3.71 As -0.12,-0.13,-0.07,-0.07,-0.13,-0.12
U-ramping                      -156078.61052  0.043     Cr |m| 3.53 to 3.71 As -0.12,-0.12,-0.31,-0.31,-0.12,-0.12

Unlike fillings after relaxation of the cell and atoms in r²SCAN+U+D4, polymorph S8. The spin orders are calculated on filling 1
state      atoms  volume (Å³ an atom)  space group  E (eV)         gap (eV)  moments (μB)
filling 1  60     24.498               P2_1/m       -156085.9981   0.564     Cr |m| 3.63 to 3.81 As -0.14,-0.14,-0.14,-0.14,-0.14,-0.14
filling 2  60     24.298               P-1          -156077.84484  0.461     Cr |m| 1.69 to 3.83 As -0.08,-0.17,-0.33,-0.33,-0.17,-0.08

The same in HSE06+D4, polymorph S8
state      E (eV)         gap (eV)  moments (μB)
filling 1  -155752.96453  0.923     Cr |m| 3.58 to 3.69
filling 2  -155744.97296  0.962     Cr |m| 1.70 to 3.66 As -0.05,-0.12,-0.24,-0.24,-0.12,-0.05

The primitive cell to which the supercells and wavevectors below refer, and its spins, polymorph S8
a =   8.4219  -0.0692   0.1004  (Å; length 8.423)
b =  -3.5069   9.9697   0.3925  (Å; length 10.576)
c =  -1.5292  -0.1643  17.5311  (Å; length 17.598)
element  fractional position   moment (μB)
Cr       0.6656 0.1560 0.8673  +3.63
Cr       0.5330 0.2216 0.1481  +3.81
Cr       0.6060 0.9348 0.3828  +3.63
Cr       0.7381 0.8689 0.1018  +3.81
Cr       0.3322 0.8226 0.8673  +3.63
Cr       0.1997 0.8884 0.1480  +3.81
Cr       0.2727 0.6015 0.3826  +3.63
Cr       0.4049 0.5354 0.1019  +3.81
Cr       0.9989 0.4893 0.8671  +3.63
Cr       0.8665 0.5549 0.1482  +3.81
Cr       0.9394 0.2682 0.3827  +3.63
Cr       0.0716 0.2023 0.1019  +3.81

Collinear spin orders in r²SCAN+U, polymorph S8: the lowest 14 of 32, each against parallel spins in its own supercell (rows of the matrix on the primitive cell)
supercell    spins                     above parallel (meV a primitive cell)  gap (eV)
100/010/001  uuduuuduuudu              11.115                                 0.56
100/010/001  udududududud              23.491                                 0.56
101/011/002  uududududduuduuuuuuuuudd  242.426                                0.22
101/011/002  dudduudduuuduuuuduuuuddu  256.861                                0.16
101/011/002  uddudududuuuduuduuuduuud  267.827                                0.14
100/010/001  uudduudduudd              330.361                                0.49
101/011/002  uddduududduuduuddduududd  334.980                                0.34
100/010/001  uuuduuuduuud              338.094                                0.50
100/010/001  udduudduuddu              343.975                                0.53
101/011/002  ddudduddududuuuudduududu  415.651                                0.38
101/011/002  uuduudduuuuudddduuududdd  419.749                                0.39
101/011/002  duduuduuuduuuuudduuddudd  436.405                                0.13
100/010/001  uuuuuuuudddd              495.231                                0.16
100/010/001  uuuuuudddduu              508.461                                0.04

The order that is called the lowest from here on, polymorph S8
uuuuuuuuuuuu in 100/010/001

Heisenberg fit, E = −Σ J s·s′ over pairs of unit spins within 9.5 Å, polymorph S8: 32 orders, rms energy 529.328 meV, rms miss of an order that is left out 59.676 meV
pair   distance (Å)  pairs a cell  J (meV)         error (meV)
Cr–Cr  3.69–3.69     12            24.470          1.503
Cr–Cr  3.85–3.85     6             4.731           2.955
Cr–Cr  4.74–4.75     6             20.748          2.826
Cr–Cr  5.09–5.11     12            0.667           1.605
Cr–Cr  5.28–5.28     6             1.697           2.037
Cr–Cr  6.43–6.49     18            0.022           1.127
Cr–Cr  6.87–6.88     12            not determined
Cr–Cr  7.05–7.05     6             not determined
Cr–Cr  7.28–7.38     24            not determined
Cr–Cr  7.51–7.58     18            not determined
Cr–Cr  8.35–8.43     36            not determined
Cr–Cr  8.62–8.64     12            not determined
Cr–Cr  8.90–8.91     6             not determined
Cr–Cr  9.06–9.09     12            not determined
Cr–Cr  9.23–9.25     6             not determined




Classical Monte Carlo on the fitted couplings, without anisotropy, polymorph S8. Those that aren't determined keep the damped fit's own values. The order parameter m is the root of the spins' share in their strongest wavevector, and the other columns are the largest cell's. χ is from the net moment's mean square with nothing subtracted, so in a cell with a net moment it grows with the cell
T (K)  m, 384 spins  m, 1728 spins  m, 3840 spins  C (k_B a spin)  χ (μB/T a spin)  net moment / saturation  wavevector
23.2   0.793         0.685          0.758          1.15            294              0.758                    0 0 0
30.9   0.798         0.660          0.707          0.90            131              0.581                    0 0 0.25
41     0.745         0.728          0.629          1.10            21               0.246                    0 0 0.25
50.6   0.749         0.660          0.609          1.04            81.7             0.587                    0 0 0
67.2   0.738         0.602          0.749          1.19            12               0.255                    0 0 0.25
83.1   0.696         0.588          0.638          1.26            7.92             0.230                    0 0 0.25
110    0.623         0.536          0.616          1.16            2.52             0.138                    0 0 0.5
146    0.558         0.454          0.441          1.20            4.6              0.222                    0 0 0.25
181    0.464         0.379          0.355          1.05            4.32             0.246                    0 0 0.25
240    0.348         0.239          0.168          1.13            0.352            0.078                    0 0 0.25
300    0.301         0.167          0.120          0.61            0.0747           0.040                    0 0 0.25
394    0.290         0.149          0.104          0.30            0.0277           0.028                    0 0 0.25

Peaks in that Monte Carlo, polymorph S8
spins  peak of m's variance (K)  maximum of smoothed C (K)  its height (k_B a spin)
384    35.93                     150                        1.28
1728   35.23                     118                        1.32
3840   73.61                     136                        1.26
peak of m's variance for 8 sets of couplings drawn from the fit's errors, each cooled through half as many temperatures, 384 spins (K): 121.32, 60.58, 83.31, 86.64, 33.65, 28.67, 106.99, 126.41
their standard deviation (K): 37.41
m at the lowest temperature (2 K), from the smallest cell to the largest: 0.974, 0.786, 0.795
the largest cell's strongest wavevector at the 36 temperatures below the peak: 0 0 0 at 23; 0 0 0.25 at 9; 0 0 0.5 at 4
its highest m there: 0.913
m stays large well above the peak of its variance, so that peak may lie below the temperature at which the order is lost
changes of that wavevector where m > 0.7: 15.21–18.81 K, [0.0, 0.0, 0.0] to [0.0, 0.0, 0.5]; 18.81–21.66 K, [0.0, 0.0, 0.5] to [0.0, 0.0, 0.0]; 26.79–28.75 K, [0.0, 0.0, 0.0] to [0.0, 0.0, 0.25]

The lowest order after its own relaxation in r²SCAN+U+D4, polymorph S8
state         atoms  volume (Å³ an atom)  space group  E (eV)        gap (eV)  moments (μB)
lowest order  60     24.498               P2_1/m       -156085.9981  0.564     Cr |m| 3.63 to 3.81 As -0.14,-0.14,-0.14,-0.14,-0.14,-0.14


Our DFT code, the lowest of the runs with spin–orbit coupling, polymorph S8. Fully relativistic potentials give this energy a zero of its own.
  R²SCAN+U gives a shell that isn't half full too little orbital moment, in an f shell by several times, so its orbital and total
  moments here are unreliable
Magnetization: |M| = 48.0015 μB,  M = (+47.3125, -8.0778, -0.6438) μB
E sigma→0 (E₀):  -155947.510370 eV
--- Hubbard shell moments (per corrected site; Tr N in electrons; μ in μ_B) ---
  shell 0 (Cr): Tr N=4.5630  μ_S=(+3.9209, -0.6695, -0.0516)  μ_L=(+0.0002, -0.0002, -0.0000)  μ=(+3.9211, -0.6697, -0.0516)
  shell 1 (Cr): Tr N=4.7462  μ_S=(+4.1563, -0.7096, -0.0555)  μ_L=(-0.0043, +0.0020, -0.0008)  μ=(+4.1519, -0.7076, -0.0563)
  shell 2 (Cr): Tr N=4.5631  μ_S=(+3.9207, -0.6694, -0.0516)  μ_L=(+0.0002, -0.0002, -0.0000)  μ=(+3.9209, -0.6696, -0.0516)
  shell 3 (Cr): Tr N=4.7457  μ_S=(+4.1559, -0.7095, -0.0555)  μ_L=(-0.0044, +0.0020, -0.0008)  μ=(+4.1515, -0.7075, -0.0563)
  shell 4 (Cr): Tr N=4.5630  μ_S=(+3.9209, -0.6695, -0.0516)  μ_L=(+0.0002, -0.0002, -0.0000)  μ=(+3.9210, -0.6697, -0.0516)
  (the other shells' lines are left out)



Our DFT code, high-frequency dielectric tensor by linear response in HSE06, polymorph S8, and the hybrid's share of exact exchange
  5.149    0.680   -0.119
  0.680    6.196    0.206
 -0.119    0.206    3.576
3 / trace = 3 / 14.921 = 0.201
Our DFT code warned that the k-mesh looks too coarse for this response.

On the structure relaxed in r2SCAN+EpsX+D4, polymorph S8 (60 atoms, P2_1/m, 23.818 Å³ an atom). The gaps are between the points of a coarse k-mesh, and so are upper limits
method and order              E (eV)         gap (eV)  net moment (μB)  moments (μB)
r2SCAN+EpsX+D4, lowest order  -156074.76283  1.642     48.0             Cr |m| 3.57 to 3.64
HSE06+D4, lowest order        -155753.44937  1.05      48.0             Cr |m| 3.55 to 3.61

The lowest order's own cell after that relaxation, and its moments over 0.3 μB, polymorph S8
a =   8.3102  -0.0616   0.1200  (Å; length 8.311)
b =  -3.4513   9.8443   0.3778  (Å; length 10.439)
c =  -1.4679  -0.1732  17.4847  (Å; length 17.547)
element  fractional position   moment (μB)
Cr       0.6638 0.1568 0.8679  +3.57
Cr       0.5362 0.2200 0.1431  +3.64
Cr       0.6077 0.9340 0.3821  +3.57
Cr       0.7351 0.8706 0.1069  +3.64
Cr       0.3305 0.8235 0.8679  +3.57
Cr       0.2029 0.8867 0.1431  +3.64
Cr       0.2744 0.6006 0.3821  +3.57
Cr       0.4017 0.5372 0.1069  +3.64
Cr       0.9971 0.4901 0.8679  +3.57
Cr       0.8696 0.5533 0.1431  +3.64
Cr       0.9411 0.2673 0.3821  +3.57
Cr       0.0684 0.2039 0.1069  +3.64
